# The removal of one atom for F3-1: Ti2Si3Se9O

Its self-consistent runs, the preliminary ones and those for corrections included. Energies and band edges depend on the cutoff and k-points, and different programs and functionals share no zero
| Program | Functional | Cutoff (eV) | Cell | Å³/atom | k-points | Energy (eV) | Pressure (GPa) | Largest force (eV/Å) |
| --- | --- | --- | --- | --- | --- | --- | --- | --- |
| VASP | r2scan+rvv10 | 600 | Ti4Si6O2Se17 | 24.098 | 5 | −392.24734 | 0.150 | 0.2424 |
| VASP | r2scan+rvv10 (spin) | 600 | Ti4Si6O2Se17 | 24.098 | 5 | −392.24734 | 0.145 | 0.2422 |
| VASP | r2scan+rvv10 (spin) | 600 | Ti4Si6O2Se17 | 24.098 | 5 | −392.24734 | 0.143 | 0.2423 |
| VASP | r2scan+rvv10 | 600 | Ti4Si6O2Se17 | 24.198 | 5 | −392.25940 | −0.003 | 0.0175 |
| VASP | r2scan+rvv10 | 600 | Ti4Si6O2Se17 | 24.896 | 5 | −391.62634 | 0.024 | 0.4594 |
| VASP | r2scan+rvv10 (spin) | 600 | Ti4Si6O2Se17 | 24.896 | 5 | −392.01146 | 0.206 | 0.3620 |
| VASP | r2scan+rvv10 (spin) | 600 | Ti4Si6O2Se17 | 25.097 | 5 | −392.05992 | −0.005 | 0.0314 |
| VASP | r2scan+rvv10 | 600 | Ti4Si6O2Se17 | 24.191 | 5 | −392.25939 | 0.002 | 0.0051 |
| VASP | r2scan+rvv10 (spin) | 600 | Ti4Si6O2Se17 | 24.201 | 5 | −392.25927 | 0.006 | 0.0237 |
| VASP | r2scan+rvv10 (spin) | 600 | Ti4Si6O2Se17 | 24.206 | 5 | −392.25927 | 0.006 | 0.0236 |
| VASP | r2scan+rvv10 | 600 | Ti4Si6O2Se17 | 24.191 | 5 | −392.25939 | −0.000 | 0.0096 |
| VASP | r2scan+rvv10 | 600 | Ti4Si6O2Se17 | 24.191 | 13 | −392.29892 | 0.008 | 0.0216 |
| VASP | r2scan+rvv10 | 600 | Ti4Si6O2Se18 | 24.127 | 5 | −408.06428 | −0.002 | 0.0048 |
| VASP | r2scan+rvv10 | 600 | Ti4Si6O2Se18 | 24.127 | 13 | −408.10454 | 0.014 | 0.0142 |
| VASP | r2scan+rvv10 | 600 | Ti4Si6O2Se18 | 24.129 | 5 | −408.06366 | −0.009 | 0.0266 |
| VASP | r2scan+rvv10 | 600 | Ti4Si6O2Se18 | 24.129 | 13 | −408.10359 | 0.002 | 0.0264 |
| VASP | r2scan+rvv10 | 600 | Ti4Si6O2Se17 | 24.191 | 13 | −392.29892 | 0.012 | 0.0214 |
